# Phonons of F3-7 in DFT: Mg3Ga2B4O12

Calculated with VASP (r²SCAN+rVV10) and phonopy.

## The displacements

| Run | Atom | Displacement (Å) | Energy above the undisplaced cell (meV) | Restoring force over displacement (eV/Å²) | Electronic steps |
| --- | --- | --- | --- | --- | --- |
| 1 | B 1 | 0.0200 −0.0000 −0.0000 | 10.21 | 50.306 | 40 |
| 2 | B 1 | −0.0090 0.0178 0.0001 | 6.64 | 32.340 | 40 |
| 3 | B 1 | −0.0074 −0.0064 0.0174 | 7.58 | 39.576 | 22 |
| 4 | B 2 | 0.0200 −0.0000 −0.0000 | 9.48 | 47.839 | 17 |
| 5 | B 2 | −0.0090 0.0178 0.0001 | 6.78 | 33.325 | 40 |
| 6 | B 2 | −0.0074 −0.0064 0.0174 | 7.75 | 39.382 | 23 |
| 7 | B 3 | 0.0200 −0.0000 −0.0000 | 9.37 | 47.327 | 40 |
| 8 | B 3 | −0.0090 0.0178 0.0001 | 6.33 | 32.750 | 23 |
| 9 | B 3 | −0.0074 −0.0064 0.0174 | 8.19 | 39.825 | 41 |
| 10 | B 4 | 0.0200 −0.0000 −0.0000 | 10.97 | 55.040 | 22 |
| 11 | B 4 | −0.0090 0.0178 0.0001 | 7.35 | 37.817 | 24 |
| 12 | B 4 | −0.0074 −0.0064 0.0174 | 7.63 | 38.008 | 40 |
| 13 | B 5 | 0.0200 −0.0000 −0.0000 | 11.05 | 55.356 | 40 |
| 14 | B 5 | −0.0090 0.0178 0.0001 | 7.20 | 36.973 | 25 |
| 15 | B 5 | −0.0074 −0.0064 0.0174 | 7.33 | 36.202 | 40 |
| 16 | B 6 | 0.0200 −0.0000 −0.0000 | 9.51 | 48.005 | 40 |
| 17 | B 6 | −0.0090 0.0178 0.0001 | 7.13 | 35.014 | 19 |
| 18 | B 6 | −0.0074 −0.0064 0.0174 | 7.64 | 38.903 | 19 |
| 19 | B 7 | 0.0200 −0.0000 −0.0000 | 9.49 | 47.214 | 22 |
| 20 | B 7 | −0.0090 0.0178 0.0001 | 6.85 | 34.421 | 29 |
| 21 | B 7 | −0.0074 −0.0064 0.0174 | 7.54 | 37.128 | 22 |
| 22 | B 8 | 0.0200 −0.0000 −0.0000 | 11.13 | 55.379 | 23 |
| 23 | B 8 | −0.0090 0.0178 0.0001 | 7.59 | 37.708 | 40 |
| 24 | B 8 | −0.0074 −0.0064 0.0174 | 7.86 | 39.057 | 40 |
| 25 | B 9 | 0.0200 −0.0000 −0.0000 | 10.13 | 50.234 | 28 |
| 26 | B 9 | −0.0090 0.0178 0.0001 | 6.88 | 34.200 | 40 |
| 27 | B 9 | −0.0074 −0.0064 0.0174 | 8.28 | 41.653 | 42 |
| 28 | B 10 | 0.0200 −0.0000 −0.0000 | 9.66 | 48.137 | 40 |
| 29 | B 10 | −0.0090 0.0178 0.0001 | 6.89 | 34.117 | 35 |
| 30 | B 10 | −0.0074 −0.0064 0.0174 | 7.36 | 37.663 | 21 |
| 31 | B 11 | 0.0200 −0.0000 −0.0000 | 9.89 | 49.413 | 20 |
| 32 | B 11 | −0.0090 0.0178 0.0001 | 7.03 | 35.879 | 19 |
| 33 | B 11 | −0.0074 −0.0064 0.0174 | 7.61 | 37.639 | 40 |
| 34 | B 12 | 0.0200 −0.0000 −0.0000 | 11.52 | 57.732 | 40 |
| 35 | B 12 | −0.0090 0.0178 0.0001 | 7.42 | 37.262 | 40 |
| 36 | B 12 | −0.0074 −0.0064 0.0174 | 7.69 | 38.058 | 40 |
| 37 | O 13 | 0.0200 −0.0000 −0.0000 | 3.51 | 18.347 | 27 |
| 38 | O 13 | −0.0090 0.0178 0.0001 | 2.88 | 13.273 | 18 |
| 39 | O 13 | −0.0074 −0.0064 0.0174 | 6.16 | 32.560 | 22 |
| 40 | O 14 | 0.0200 −0.0000 −0.0000 | 3.26 | 16.368 | 40 |
| 41 | O 14 | −0.0090 0.0178 0.0001 | 2.35 | 11.357 | 18 |
| 42 | O 14 | −0.0074 −0.0064 0.0174 | 5.40 | 26.610 | 40 |
| 43 | O 15 | 0.0200 −0.0000 −0.0000 | 11.18 | 55.268 | 23 |
| 44 | O 15 | −0.0090 0.0178 0.0001 | 4.47 | 22.901 | 17 |
| 45 | O 15 | −0.0074 −0.0064 0.0174 | 4.73 | 23.404 | 22 |
| 46 | O 16 | 0.0200 −0.0000 −0.0000 | 6.84 | 32.641 | 22 |
| 47 | O 16 | −0.0090 0.0178 0.0001 | 4.80 | 24.376 | 30 |
| 48 | O 16 | −0.0074 −0.0064 0.0174 | 2.70 | 14.112 | 19 |
| 49 | O 17 | 0.0200 −0.0000 −0.0000 | 2.86 | 14.263 | 23 |
| 50 | O 17 | −0.0090 0.0178 0.0001 | 2.31 | 12.209 | 38 |
| 51 | O 17 | −0.0074 −0.0064 0.0174 | 5.78 | 30.266 | 19 |
| 52 | O 18 | 0.0200 −0.0000 −0.0000 | 3.68 | 17.657 | 40 |
| 53 | O 18 | −0.0090 0.0178 0.0001 | 2.52 | 14.086 | 25 |
| 54 | O 18 | −0.0074 −0.0064 0.0174 | 6.05 | 28.485 | 40 |
| 55 | O 19 | 0.0200 −0.0000 −0.0000 | 6.97 | 36.382 | 27 |
| 56 | O 19 | −0.0090 0.0178 0.0001 | 5.92 | 29.204 | 40 |
| 57 | O 19 | −0.0074 −0.0064 0.0174 | 2.59 | 12.738 | 40 |
| 58 | O 20 | 0.0200 −0.0000 −0.0000 | 10.76 | 53.145 | 29 |
| 59 | O 20 | −0.0090 0.0178 0.0001 | 4.67 | 22.941 | 22 |
| 60 | O 20 | −0.0074 −0.0064 0.0174 | 4.68 | 23.704 | 40 |
| 61 | O 21 | 0.0200 −0.0000 −0.0000 | 3.34 | 15.826 | 18 |
| 62 | O 21 | −0.0090 0.0178 0.0001 | 2.84 | 14.680 | 28 |
| 63 | O 21 | −0.0074 −0.0064 0.0174 | 3.50 | 17.368 | 17 |
| 64 | O 22 | 0.0200 −0.0000 −0.0000 | 3.05 | 15.801 | 23 |
| 65 | O 22 | −0.0090 0.0178 0.0001 | 3.18 | 15.794 | 20 |
| 66 | O 22 | −0.0074 −0.0064 0.0174 | 3.51 | 18.067 | 20 |
| 67 | O 23 | 0.0200 −0.0000 −0.0000 | 5.36 | 26.895 | 26 |
| 68 | O 23 | −0.0090 0.0178 0.0001 | 4.50 | 22.334 | 23 |
| 69 | O 23 | −0.0074 −0.0064 0.0174 | 5.40 | 27.017 | 24 |
| 70 | O 24 | 0.0200 −0.0000 −0.0000 | 5.25 | 26.129 | 40 |
| 71 | O 24 | −0.0090 0.0178 0.0001 | 4.19 | 20.894 | 18 |
| 72 | O 24 | −0.0074 −0.0064 0.0174 | 5.19 | 25.562 | 24 |
| 73 | O 25 | 0.0200 −0.0000 −0.0000 | 3.17 | 17.140 | 20 |
| 74 | O 25 | −0.0090 0.0178 0.0001 | 2.28 | 12.516 | 19 |
| 75 | O 25 | −0.0074 −0.0064 0.0174 | 7.38 | 36.454 | 26 |
| 76 | O 26 | 0.0200 −0.0000 −0.0000 | 3.39 | 16.873 | 17 |
| 77 | O 26 | −0.0090 0.0178 0.0001 | 2.32 | 12.112 | 19 |
| 78 | O 26 | −0.0074 −0.0064 0.0174 | 5.40 | 26.800 | 35 |
| 79 | O 27 | 0.0200 −0.0000 −0.0000 | 11.02 | 54.400 | 18 |
| 80 | O 27 | −0.0090 0.0178 0.0001 | 4.62 | 23.319 | 22 |
| 81 | O 27 | −0.0074 −0.0064 0.0174 | 5.17 | 25.591 | 22 |
| 82 | O 28 | 0.0200 −0.0000 −0.0000 | 7.35 | 36.020 | 40 |
| 83 | O 28 | −0.0090 0.0178 0.0001 | 5.78 | 29.142 | 21 |
| 84 | O 28 | −0.0074 −0.0064 0.0174 | 2.56 | 12.524 | 40 |
| 85 | O 29 | 0.0200 −0.0000 −0.0000 | 3.11 | 15.897 | 40 |
| 86 | O 29 | −0.0090 0.0178 0.0001 | 2.34 | 11.296 | 40 |
| 87 | O 29 | −0.0074 −0.0064 0.0174 | 5.65 | 28.279 | 22 |
| 88 | O 30 | 0.0200 −0.0000 −0.0000 | 3.45 | 16.626 | 22 |
| 89 | O 30 | −0.0090 0.0178 0.0001 | 3.29 | 15.159 | 21 |
| 90 | O 30 | −0.0074 −0.0064 0.0174 | 5.50 | 29.209 | 40 |
| 91 | O 31 | 0.0200 −0.0000 −0.0000 | 7.31 | 37.455 | 40 |
| 92 | O 31 | −0.0090 0.0178 0.0001 | 5.87 | 29.672 | 18 |
| 93 | O 31 | −0.0074 −0.0064 0.0174 | 2.19 | 11.727 | 18 |
| 94 | O 32 | 0.0200 −0.0000 −0.0000 | 10.88 | 54.545 | 31 |
| 95 | O 32 | −0.0090 0.0178 0.0001 | 5.09 | 25.265 | 40 |
| 96 | O 32 | −0.0074 −0.0064 0.0174 | 4.53 | 23.113 | 40 |
| 97 | O 33 | 0.0200 −0.0000 −0.0000 | 3.30 | 15.569 | 22 |
| 98 | O 33 | −0.0090 0.0178 0.0001 | 3.66 | 18.202 | 25 |
| 99 | O 33 | −0.0074 −0.0064 0.0174 | 3.52 | 17.784 | 40 |
| 100 | O 34 | 0.0200 −0.0000 −0.0000 | 3.79 | 19.511 | 19 |
| 101 | O 34 | −0.0090 0.0178 0.0001 | 2.91 | 14.597 | 22 |
| 102 | O 34 | −0.0074 −0.0064 0.0174 | 3.37 | 17.203 | 18 |
| 103 | O 35 | 0.0200 −0.0000 −0.0000 | 5.40 | 26.725 | 19 |
| 104 | O 35 | −0.0090 0.0178 0.0001 | 4.76 | 23.794 | 19 |
| 105 | O 35 | −0.0074 −0.0064 0.0174 | 5.04 | 25.497 | 18 |
| 106 | O 36 | 0.0200 −0.0000 −0.0000 | 4.75 | 24.437 | 24 |
| 107 | O 36 | −0.0090 0.0178 0.0001 | 4.62 | 23.181 | 18 |
| 108 | O 36 | −0.0074 −0.0064 0.0174 | 4.70 | 23.168 | 19 |
| 109 | O 37 | 0.0200 −0.0000 −0.0000 | 3.51 | 17.099 | 34 |
| 110 | O 37 | −0.0090 0.0178 0.0001 | 2.39 | 13.569 | 24 |
| 111 | O 37 | −0.0074 −0.0064 0.0174 | 7.15 | 34.718 | 26 |
| 112 | O 38 | 0.0200 −0.0000 −0.0000 | 3.21 | 15.008 | 22 |
| 113 | O 38 | −0.0090 0.0178 0.0001 | 2.15 | 11.202 | 23 |
| 114 | O 38 | −0.0074 −0.0064 0.0174 | 5.00 | 24.603 | 29 |
| 115 | O 39 | 0.0200 −0.0000 −0.0000 | 11.56 | 58.049 | 22 |
| 116 | O 39 | −0.0090 0.0178 0.0001 | 5.03 | 25.330 | 24 |
| 117 | O 39 | −0.0074 −0.0064 0.0174 | 5.16 | 24.718 | 19 |
| 118 | O 40 | 0.0200 −0.0000 −0.0000 | 5.78 | 29.559 | 18 |
| 119 | O 40 | −0.0090 0.0178 0.0001 | 5.66 | 28.711 | 24 |
| 120 | O 40 | −0.0074 −0.0064 0.0174 | 2.61 | 11.375 | 17 |
| 121 | O 41 | 0.0200 −0.0000 −0.0000 | 3.17 | 16.368 | 40 |
| 122 | O 41 | −0.0090 0.0178 0.0001 | 2.20 | 11.384 | 22 |
| 123 | O 41 | −0.0074 −0.0064 0.0174 | 5.49 | 27.150 | 23 |
| 124 | O 42 | 0.0200 −0.0000 −0.0000 | 3.50 | 16.791 | 18 |
| 125 | O 42 | −0.0090 0.0178 0.0001 | 2.73 | 12.933 | 19 |
| 126 | O 42 | −0.0074 −0.0064 0.0174 | 5.76 | 29.959 | 25 |
| 127 | O 43 | 0.0200 −0.0000 −0.0000 | 7.99 | 40.255 | 40 |
| 128 | O 43 | −0.0090 0.0178 0.0001 | 5.74 | 28.386 | 27 |
| 129 | O 43 | −0.0074 −0.0064 0.0174 | 2.41 | 12.298 | 23 |
| 130 | O 44 | 0.0200 −0.0000 −0.0000 | 10.59 | 53.618 | 17 |
| 131 | O 44 | −0.0090 0.0178 0.0001 | 4.92 | 24.291 | 21 |
| 132 | O 44 | −0.0074 −0.0064 0.0174 | 5.18 | 25.578 | 23 |
| 133 | O 45 | 0.0200 −0.0000 −0.0000 | 3.18 | 15.298 | 40 |
| 134 | O 45 | −0.0090 0.0178 0.0001 | 2.51 | 12.041 | 40 |
| 135 | O 45 | −0.0074 −0.0064 0.0174 | 3.65 | 18.854 | 24 |
| 136 | O 46 | 0.0200 −0.0000 −0.0000 | 2.75 | 14.313 | 25 |
| 137 | O 46 | −0.0090 0.0178 0.0001 | 3.70 | 18.273 | 17 |
| 138 | O 46 | −0.0074 −0.0064 0.0174 | 4.08 | 20.739 | 23 |
| 139 | O 47 | 0.0200 −0.0000 −0.0000 | 5.06 | 25.045 | 23 |
| 140 | O 47 | −0.0090 0.0178 0.0001 | 4.27 | 21.655 | 21 |
| 141 | O 47 | −0.0074 −0.0064 0.0174 | 5.10 | 25.518 | 40 |
| 142 | O 48 | 0.0200 −0.0000 −0.0000 | 5.61 | 28.595 | 40 |
| 143 | O 48 | −0.0090 0.0178 0.0001 | 4.79 | 23.982 | 27 |
| 144 | O 48 | −0.0074 −0.0064 0.0174 | 5.08 | 25.060 | 21 |
| 145 | Mg 49 | 0.0200 −0.0000 −0.0000 | 3.64 | 18.128 | 17 |
| 146 | Mg 49 | −0.0090 0.0178 0.0001 | 3.26 | 16.181 | 40 |
| 147 | Mg 49 | −0.0074 −0.0064 0.0174 | 2.47 | 12.082 | 40 |
| 148 | Mg 50 | 0.0200 −0.0000 −0.0000 | 1.61 | 7.885 | 40 |
| 149 | Mg 50 | −0.0090 0.0178 0.0001 | 2.12 | 10.589 | 26 |
| 150 | Mg 50 | −0.0074 −0.0064 0.0174 | 2.09 | 10.567 | 28 |
| 151 | Mg 51 | 0.0200 −0.0000 −0.0000 | 1.71 | 8.959 | 18 |
| 152 | Mg 51 | −0.0090 0.0178 0.0001 | 2.22 | 11.249 | 17 |
| 153 | Mg 51 | −0.0074 −0.0064 0.0174 | 2.25 | 10.932 | 41 |
| 154 | Mg 52 | 0.0200 −0.0000 −0.0000 | 3.55 | 18.015 | 20 |
| 155 | Mg 52 | −0.0090 0.0178 0.0001 | 3.13 | 15.621 | 25 |
| 156 | Mg 52 | −0.0074 −0.0064 0.0174 | 2.23 | 10.832 | 22 |
| 157 | Mg 53 | 0.0200 −0.0000 −0.0000 | 3.21 | 18.274 | 17 |
| 158 | Mg 53 | −0.0090 0.0178 0.0001 | 3.36 | 13.896 | 22 |
| 159 | Mg 53 | −0.0074 −0.0064 0.0174 | 1.75 | 9.666 | 40 |
| 160 | Mg 54 | 0.0200 −0.0000 −0.0000 | 1.43 | 7.182 | 27 |
| 161 | Mg 54 | −0.0090 0.0178 0.0001 | 2.39 | 12.082 | 40 |
| 162 | Mg 54 | −0.0074 −0.0064 0.0174 | 2.04 | 10.144 | 29 |
| 163 | Mg 55 | 0.0200 −0.0000 −0.0000 | 1.74 | 8.586 | 24 |
| 164 | Mg 55 | −0.0090 0.0178 0.0001 | 2.33 | 11.324 | 28 |
| 165 | Mg 55 | −0.0074 −0.0064 0.0174 | 2.07 | 10.120 | 22 |
| 166 | Mg 56 | 0.0200 −0.0000 −0.0000 | 3.73 | 17.878 | 40 |
| 167 | Mg 56 | −0.0090 0.0178 0.0001 | 2.58 | 13.949 | 19 |
| 168 | Mg 56 | −0.0074 −0.0064 0.0174 | 1.89 | 8.303 | 22 |
| 169 | Mg 57 | 0.0200 −0.0000 −0.0000 | 1.57 | 7.991 | 19 |
| 170 | Mg 57 | −0.0090 0.0178 0.0001 | 2.12 | 11.052 | 25 |
| 171 | Mg 57 | −0.0074 −0.0064 0.0174 | 2.39 | 11.960 | 23 |
| 172 | Ga 58 | 0.0200 −0.0000 −0.0000 | 4.28 | 22.293 | 23 |
| 173 | Ga 58 | −0.0090 0.0178 0.0001 | 3.92 | 19.508 | 19 |
| 174 | Ga 58 | −0.0074 −0.0064 0.0174 | 2.36 | 13.724 | 18 |
| 175 | Ga 59 | 0.0200 −0.0000 −0.0000 | 4.73 | 22.613 | 21 |
| 176 | Ga 59 | −0.0090 0.0178 0.0001 | 4.36 | 23.461 | 25 |
| 177 | Ga 59 | −0.0074 −0.0064 0.0174 | 3.10 | 13.862 | 22 |
| 178 | Ga 60 | 0.0200 −0.0000 −0.0000 | 4.95 | 25.300 | 18 |
| 179 | Ga 60 | −0.0090 0.0178 0.0001 | 4.00 | 19.950 | 22 |
| 180 | Ga 60 | −0.0074 −0.0064 0.0174 | 2.78 | 13.808 | 40 |
| 181 | Ga 61 | 0.0200 −0.0000 −0.0000 | 5.42 | 26.839 | 40 |
| 182 | Ga 61 | −0.0090 0.0178 0.0001 | 4.39 | 22.778 | 40 |
| 183 | Ga 61 | −0.0074 −0.0064 0.0174 | 3.34 | 17.428 | 18 |
| 184 | Ga 62 | 0.0200 −0.0000 −0.0000 | 4.36 | 23.575 | 31 |
| 185 | Ga 62 | −0.0090 0.0178 0.0001 | 3.57 | 19.454 | 22 |
| 186 | Ga 62 | −0.0074 −0.0064 0.0174 | 2.98 | 14.118 | 25 |
| 187 | Ga 63 | 0.0200 −0.0000 −0.0000 | 1.44 | 10.748 | 21 |
| 188 | Ga 63 | −0.0090 0.0178 0.0001 | 3.25 | 16.257 | 18 |
| 189 | Ga 63 | −0.0074 −0.0064 0.0174 | 3.44 | 16.552 | 40 |
| 190 | B 1 | −0.0200 0.0000 0.0000 | 10.14 | 51.415 | 40 |
| 191 | B 1 | 0.0090 −0.0178 −0.0001 | 6.46 | 33.107 | 40 |
| 192 | B 1 | 0.0074 0.0064 −0.0174 | 8.75 | 41.997 | 24 |
| 193 | B 2 | −0.0200 0.0000 0.0000 | 9.78 | 49.521 | 20 |
| 194 | B 2 | 0.0090 −0.0178 −0.0001 | 6.62 | 33.571 | 40 |
| 195 | B 2 | 0.0074 0.0064 −0.0174 | 7.93 | 38.974 | 31 |
| 196 | B 3 | −0.0200 0.0000 0.0000 | 9.27 | 45.861 | 40 |
| 197 | B 3 | 0.0090 −0.0178 −0.0001 | 6.51 | 32.639 | 25 |
| 198 | B 3 | 0.0074 0.0064 −0.0174 | 7.91 | 40.549 | 40 |
| 199 | B 4 | −0.0200 0.0000 0.0000 | 10.88 | 54.214 | 28 |
| 200 | B 4 | 0.0090 −0.0178 −0.0001 | 7.40 | 36.815 | 17 |
| 201 | B 4 | 0.0074 0.0064 −0.0174 | 7.13 | 35.772 | 40 |
| 202 | B 5 | −0.0200 0.0000 0.0000 | 11.21 | 55.909 | 40 |
| 203 | B 5 | 0.0090 −0.0178 −0.0001 | 7.53 | 37.727 | 17 |
| 204 | B 5 | 0.0074 0.0064 −0.0174 | 7.61 | 38.444 | 40 |
| 205 | B 6 | −0.0200 0.0000 0.0000 | 9.96 | 49.558 | 40 |
| 206 | B 6 | 0.0090 −0.0178 −0.0001 | 6.90 | 35.331 | 28 |
| 207 | B 6 | 0.0074 0.0064 −0.0174 | 7.72 | 38.204 | 23 |
| 208 | B 7 | −0.0200 0.0000 0.0000 | 9.04 | 45.419 | 27 |
| 209 | B 7 | 0.0090 −0.0178 −0.0001 | 6.87 | 34.113 | 24 |
| 210 | B 7 | 0.0074 0.0064 −0.0174 | 7.49 | 37.932 | 25 |
| 211 | B 8 | −0.0200 0.0000 0.0000 | 10.74 | 54.858 | 19 |
| 212 | B 8 | 0.0090 −0.0178 −0.0001 | 7.34 | 36.649 | 40 |
| 213 | B 8 | 0.0074 0.0064 −0.0174 | 7.37 | 37.036 | 40 |
| 214 | B 9 | −0.0200 0.0000 0.0000 | 10.17 | 51.201 | 23 |
| 215 | B 9 | 0.0090 −0.0178 −0.0001 | 7.02 | 35.192 | 47 |
| 216 | B 9 | 0.0074 0.0064 −0.0174 | 8.87 | 43.999 | 40 |
| 217 | B 10 | −0.0200 0.0000 0.0000 | 10.04 | 50.213 | 40 |
| 218 | B 10 | 0.0090 −0.0178 −0.0001 | 6.78 | 34.148 | 22 |
| 219 | B 10 | 0.0074 0.0064 −0.0174 | 7.63 | 37.201 | 31 |
| 220 | B 11 | −0.0200 0.0000 0.0000 | 9.52 | 48.020 | 22 |
| 221 | B 11 | 0.0090 −0.0178 −0.0001 | 7.14 | 35.707 | 18 |
| 222 | B 11 | 0.0074 0.0064 −0.0174 | 7.58 | 38.292 | 40 |
| 223 | B 12 | −0.0200 0.0000 0.0000 | 11.47 | 57.277 | 40 |
| 224 | B 12 | 0.0090 −0.0178 −0.0001 | 7.35 | 36.450 | 46 |
| 225 | B 12 | 0.0074 0.0064 −0.0174 | 7.16 | 36.040 | 43 |
| 226 | O 13 | −0.0200 0.0000 0.0000 | 3.82 | 18.174 | 23 |
| 227 | O 13 | 0.0090 −0.0178 −0.0001 | 2.44 | 13.567 | 27 |
| 228 | O 13 | 0.0074 0.0064 −0.0174 | 6.09 | 30.149 | 22 |
| 229 | O 14 | −0.0200 0.0000 0.0000 | 3.27 | 16.211 | 40 |
| 230 | O 14 | 0.0090 −0.0178 −0.0001 | 2.14 | 11.310 | 21 |
| 231 | O 14 | 0.0074 0.0064 −0.0174 | 5.45 | 27.595 | 40 |
| 232 | O 15 | −0.0200 0.0000 0.0000 | 10.93 | 55.219 | 22 |
| 233 | O 15 | 0.0090 −0.0178 −0.0001 | 4.67 | 23.166 | 25 |
| 234 | O 15 | 0.0074 0.0064 −0.0174 | 4.54 | 22.749 | 28 |
| 235 | O 16 | −0.0200 0.0000 0.0000 | 6.38 | 33.808 | 19 |
| 236 | O 16 | 0.0090 −0.0178 −0.0001 | 4.91 | 24.169 | 18 |
| 237 | O 16 | 0.0074 0.0064 −0.0174 | 2.87 | 14.056 | 17 |
| 238 | O 17 | −0.0200 0.0000 0.0000 | 2.81 | 14.335 | 18 |
| 239 | O 17 | 0.0090 −0.0178 −0.0001 | 2.53 | 12.020 | 17 |
| 240 | O 17 | 0.0074 0.0064 −0.0174 | 6.07 | 29.099 | 32 |
| 241 | O 18 | −0.0200 0.0000 0.0000 | 3.44 | 17.844 | 40 |
| 242 | O 18 | 0.0090 −0.0178 −0.0001 | 2.99 | 13.723 | 19 |
| 243 | O 18 | 0.0074 0.0064 −0.0174 | 5.83 | 30.911 | 40 |
| 244 | O 19 | −0.0200 0.0000 0.0000 | 7.19 | 34.498 | 18 |
| 245 | O 19 | 0.0090 −0.0178 −0.0001 | 5.80 | 29.630 | 42 |
| 246 | O 19 | 0.0074 0.0064 −0.0174 | 2.55 | 12.860 | 40 |
| 247 | O 20 | −0.0200 0.0000 0.0000 | 10.47 | 53.002 | 21 |
| 248 | O 20 | 0.0090 −0.0178 −0.0001 | 4.41 | 22.596 | 19 |
| 249 | O 20 | 0.0074 0.0064 −0.0174 | 4.97 | 24.437 | 41 |
| 250 | O 21 | −0.0200 0.0000 0.0000 | 2.97 | 16.034 | 19 |
| 251 | O 21 | 0.0090 −0.0178 −0.0001 | 2.99 | 14.403 | 21 |
| 252 | O 21 | 0.0074 0.0064 −0.0174 | 3.47 | 17.557 | 25 |
| 253 | O 22 | −0.0200 0.0000 0.0000 | 3.26 | 15.597 | 17 |
| 254 | O 22 | 0.0090 −0.0178 −0.0001 | 3.25 | 16.201 | 19 |
| 255 | O 22 | 0.0074 0.0064 −0.0174 | 3.63 | 17.891 | 22 |
| 256 | O 23 | −0.0200 0.0000 0.0000 | 5.64 | 28.234 | 22 |
| 257 | O 23 | 0.0090 −0.0178 −0.0001 | 4.40 | 22.051 | 21 |
| 258 | O 23 | 0.0074 0.0064 −0.0174 | 5.23 | 26.268 | 21 |
| 259 | O 24 | −0.0200 0.0000 0.0000 | 4.94 | 24.760 | 40 |
| 260 | O 24 | 0.0090 −0.0178 −0.0001 | 4.17 | 21.113 | 30 |
| 261 | O 24 | 0.0074 0.0064 −0.0174 | 5.17 | 26.247 | 27 |
| 262 | O 25 | −0.0200 0.0000 0.0000 | 3.58 | 17.060 | 21 |
| 263 | O 25 | 0.0090 −0.0178 −0.0001 | 2.66 | 12.674 | 18 |
| 264 | O 25 | 0.0074 0.0064 −0.0174 | 6.60 | 33.355 | 17 |
| 265 | O 26 | −0.0200 0.0000 0.0000 | 3.34 | 16.856 | 34 |
| 266 | O 26 | 0.0090 −0.0178 −0.0001 | 2.44 | 12.075 | 17 |
| 267 | O 26 | 0.0074 0.0064 −0.0174 | 5.51 | 27.782 | 21 |
| 268 | O 27 | −0.0200 0.0000 0.0000 | 10.60 | 54.334 | 19 |
| 269 | O 27 | 0.0090 −0.0178 −0.0001 | 4.81 | 23.658 | 21 |
| 270 | O 27 | 0.0074 0.0064 −0.0174 | 4.85 | 24.739 | 18 |
| 271 | O 28 | −0.0200 0.0000 0.0000 | 7.45 | 37.998 | 40 |
| 272 | O 28 | 0.0090 −0.0178 −0.0001 | 5.79 | 28.859 | 24 |
| 273 | O 28 | 0.0074 0.0064 −0.0174 | 2.44 | 12.388 | 40 |
| 274 | O 29 | −0.0200 0.0000 0.0000 | 3.29 | 16.016 | 40 |
| 275 | O 29 | 0.0090 −0.0178 −0.0001 | 2.18 | 11.276 | 40 |
| 276 | O 29 | 0.0074 0.0064 −0.0174 | 5.49 | 27.296 | 22 |
| 277 | O 30 | −0.0200 0.0000 0.0000 | 3.25 | 16.891 | 18 |
| 278 | O 30 | 0.0090 −0.0178 −0.0001 | 2.68 | 14.766 | 20 |
| 279 | O 30 | 0.0074 0.0064 −0.0174 | 6.65 | 31.694 | 51 |
| 280 | O 31 | −0.0200 0.0000 0.0000 | 7.26 | 35.384 | 40 |
| 281 | O 31 | 0.0090 −0.0178 −0.0001 | 5.96 | 30.107 | 18 |
| 282 | O 31 | 0.0074 0.0064 −0.0174 | 2.42 | 11.833 | 18 |
| 283 | O 32 | −0.0200 0.0000 0.0000 | 10.91 | 54.585 | 21 |
| 284 | O 32 | 0.0090 −0.0178 −0.0001 | 4.97 | 24.982 | 40 |
| 285 | O 32 | 0.0074 0.0064 −0.0174 | 5.03 | 23.838 | 40 |
| 286 | O 33 | −0.0200 0.0000 0.0000 | 2.93 | 15.386 | 17 |
| 287 | O 33 | 0.0090 −0.0178 −0.0001 | 3.64 | 18.062 | 23 |
| 288 | O 33 | 0.0074 0.0064 −0.0174 | 3.64 | 17.951 | 40 |
| 289 | O 34 | −0.0200 0.0000 0.0000 | 4.00 | 19.440 | 23 |
| 290 | O 34 | 0.0090 −0.0178 −0.0001 | 2.93 | 14.484 | 19 |
| 291 | O 34 | 0.0074 0.0064 −0.0174 | 3.40 | 17.042 | 20 |
| 292 | O 35 | −0.0200 0.0000 0.0000 | 5.52 | 28.083 | 17 |
| 293 | O 35 | 0.0090 −0.0178 −0.0001 | 4.62 | 23.381 | 18 |
| 294 | O 35 | 0.0074 0.0064 −0.0174 | 5.04 | 24.959 | 25 |
| 295 | O 36 | −0.0200 0.0000 0.0000 | 4.82 | 23.287 | 23 |
| 296 | O 36 | 0.0090 −0.0178 −0.0001 | 4.58 | 23.278 | 24 |
| 297 | O 36 | 0.0074 0.0064 −0.0174 | 4.66 | 23.590 | 25 |
| 298 | O 37 | −0.0200 0.0000 0.0000 | 3.31 | 16.861 | 26 |
| 299 | O 37 | 0.0090 −0.0178 −0.0001 | 2.83 | 13.888 | 24 |
| 300 | O 37 | 0.0074 0.0064 −0.0174 | 6.15 | 31.883 | 23 |
| 301 | O 38 | −0.0200 0.0000 0.0000 | 2.81 | 14.938 | 31 |
| 302 | O 38 | 0.0090 −0.0178 −0.0001 | 2.34 | 11.194 | 23 |
| 303 | O 38 | 0.0074 0.0064 −0.0174 | 5.04 | 25.484 | 21 |
| 304 | O 39 | −0.0200 0.0000 0.0000 | 11.55 | 57.771 | 19 |
| 305 | O 39 | 0.0090 −0.0178 −0.0001 | 5.12 | 25.742 | 18 |
| 306 | O 39 | 0.0074 0.0064 −0.0174 | 4.77 | 23.923 | 18 |
| 307 | O 40 | −0.0200 0.0000 0.0000 | 6.32 | 31.275 | 22 |
| 308 | O 40 | 0.0090 −0.0178 −0.0001 | 5.84 | 28.780 | 21 |
| 309 | O 40 | 0.0074 0.0064 −0.0174 | 1.94 | 11.278 | 28 |
| 310 | O 41 | −0.0200 0.0000 0.0000 | 3.45 | 16.420 | 40 |
| 311 | O 41 | 0.0090 −0.0178 −0.0001 | 2.32 | 11.420 | 21 |
| 312 | O 41 | 0.0074 0.0064 −0.0174 | 5.16 | 26.201 | 19 |
| 313 | O 42 | −0.0200 0.0000 0.0000 | 3.15 | 16.810 | 18 |
| 314 | O 42 | 0.0090 −0.0178 −0.0001 | 2.29 | 12.784 | 23 |
| 315 | O 42 | 0.0074 0.0064 −0.0174 | 6.63 | 32.498 | 18 |
| 316 | O 43 | −0.0200 0.0000 0.0000 | 7.70 | 38.155 | 40 |
| 317 | O 43 | 0.0090 −0.0178 −0.0001 | 5.69 | 28.652 | 24 |
| 318 | O 43 | 0.0074 0.0064 −0.0174 | 2.58 | 12.440 | 22 |
| 319 | O 44 | −0.0200 0.0000 0.0000 | 10.78 | 53.532 | 24 |
| 320 | O 44 | 0.0090 −0.0178 −0.0001 | 4.68 | 23.859 | 19 |
| 321 | O 44 | 0.0074 0.0064 −0.0174 | 5.16 | 26.504 | 19 |
| 322 | O 45 | −0.0200 0.0000 0.0000 | 2.98 | 15.458 | 40 |
| 323 | O 45 | 0.0090 −0.0178 −0.0001 | 2.30 | 12.000 | 40 |
| 324 | O 45 | 0.0074 0.0064 −0.0174 | 3.78 | 18.394 | 22 |
| 325 | O 46 | −0.0200 0.0000 0.0000 | 2.97 | 14.282 | 22 |
| 326 | O 46 | 0.0090 −0.0178 −0.0001 | 3.68 | 18.761 | 17 |
| 327 | O 46 | 0.0074 0.0064 −0.0174 | 4.16 | 20.701 | 18 |
| 328 | O 47 | −0.0200 0.0000 0.0000 | 5.21 | 26.146 | 27 |
| 329 | O 47 | 0.0090 −0.0178 −0.0001 | 4.24 | 21.375 | 19 |
| 330 | O 47 | 0.0074 0.0064 −0.0174 | 5.01 | 24.937 | 40 |
| 331 | O 48 | −0.0200 0.0000 0.0000 | 5.58 | 27.249 | 40 |
| 332 | O 48 | 0.0090 −0.0178 −0.0001 | 4.90 | 24.378 | 24 |
| 333 | O 48 | 0.0074 0.0064 −0.0174 | 5.00 | 25.650 | 18 |
| 334 | Mg 49 | −0.0200 0.0000 0.0000 | 3.62 | 18.137 | 22 |
| 335 | Mg 49 | 0.0090 −0.0178 −0.0001 | 3.23 | 16.179 | 40 |
| 336 | Mg 49 | 0.0074 0.0064 −0.0174 | 2.40 | 12.166 | 40 |
| 337 | Mg 50 | −0.0200 0.0000 0.0000 | 1.63 | 8.292 | 40 |
| 338 | Mg 50 | 0.0090 −0.0178 −0.0001 | 2.04 | 10.466 | 18 |
| 339 | Mg 50 | 0.0074 0.0064 −0.0174 | 2.21 | 10.829 | 23 |
| 340 | Mg 51 | −0.0200 0.0000 0.0000 | 1.71 | 8.537 | 28 |
| 341 | Mg 51 | 0.0090 −0.0178 −0.0001 | 2.28 | 11.500 | 19 |
| 342 | Mg 51 | 0.0074 0.0064 −0.0174 | 2.15 | 10.916 | 40 |
| 343 | Mg 52 | −0.0200 0.0000 0.0000 | 3.59 | 17.997 | 22 |
| 344 | Mg 52 | 0.0090 −0.0178 −0.0001 | 3.08 | 15.475 | 19 |
| 345 | Mg 52 | 0.0074 0.0064 −0.0174 | 2.16 | 10.973 | 27 |
| 346 | Mg 53 | −0.0200 0.0000 0.0000 | 4.08 | 18.322 | 32 |
| 347 | Mg 53 | 0.0090 −0.0178 −0.0001 | 2.20 | 13.842 | 24 |
| 348 | Mg 53 | 0.0074 0.0064 −0.0174 | 2.13 | 9.631 | 40 |
| 349 | Mg 54 | −0.0200 0.0000 0.0000 | 1.44 | 7.327 | 19 |
| 350 | Mg 54 | 0.0090 −0.0178 −0.0001 | 2.39 | 11.751 | 40 |
| 351 | Mg 54 | 0.0074 0.0064 −0.0174 | 1.96 | 10.113 | 18 |
| 352 | Mg 55 | −0.0200 0.0000 0.0000 | 1.58 | 8.319 | 17 |
| 353 | Mg 55 | 0.0090 −0.0178 −0.0001 | 2.25 | 11.722 | 32 |
| 354 | Mg 55 | 0.0074 0.0064 −0.0174 | 1.83 | 10.101 | 18 |
| 355 | Mg 56 | −0.0200 0.0000 0.0000 | 3.45 | 17.888 | 40 |
| 356 | Mg 56 | 0.0090 −0.0178 −0.0001 | 2.82 | 13.846 | 17 |
| 357 | Mg 56 | 0.0074 0.0064 −0.0174 | 1.48 | 8.346 | 30 |
| 358 | Mg 57 | −0.0200 0.0000 0.0000 | 1.46 | 7.715 | 22 |
| 359 | Mg 57 | 0.0090 −0.0178 −0.0001 | 2.35 | 11.326 | 26 |
| 360 | Mg 57 | 0.0074 0.0064 −0.0174 | 2.32 | 11.886 | 19 |
| 361 | Ga 58 | −0.0200 0.0000 0.0000 | 4.88 | 24.840 | 18 |
| 362 | Ga 58 | 0.0090 −0.0178 −0.0001 | 3.61 | 19.046 | 18 |
| 363 | Ga 58 | 0.0074 0.0064 −0.0174 | 2.80 | 11.829 | 18 |
| 364 | Ga 59 | −0.0200 0.0000 0.0000 | 4.54 | 23.344 | 17 |
| 365 | Ga 59 | 0.0090 −0.0178 −0.0001 | 4.66 | 21.147 | 22 |
| 366 | Ga 59 | 0.0074 0.0064 −0.0174 | 2.91 | 16.281 | 26 |
| 367 | Ga 60 | −0.0200 0.0000 0.0000 | 4.93 | 24.316 | 20 |
| 368 | Ga 60 | 0.0090 −0.0178 −0.0001 | 4.17 | 21.022 | 29 |
| 369 | Ga 60 | 0.0074 0.0064 −0.0174 | 2.46 | 13.350 | 40 |
| 370 | Ga 61 | −0.0200 0.0000 0.0000 | 4.93 | 25.310 | 43 |
| 371 | Ga 61 | 0.0090 −0.0178 −0.0001 | 5.05 | 24.437 | 40 |
| 372 | Ga 61 | 0.0074 0.0064 −0.0174 | 3.34 | 17.133 | 19 |
| 373 | Ga 62 | −0.0200 0.0000 0.0000 | 4.70 | 22.676 | 21 |
| 374 | Ga 62 | 0.0090 −0.0178 −0.0001 | 3.98 | 19.192 | 22 |
| 375 | Ga 62 | 0.0074 0.0064 −0.0174 | 2.80 | 14.664 | 22 |
| 376 | Ga 63 | −0.0200 0.0000 0.0000 | 2.45 | 10.577 | 17 |
| 377 | Ga 63 | 0.0090 −0.0178 −0.0001 | 3.20 | 17.006 | 22 |
| 378 | Ga 63 | 0.0074 0.0064 −0.0174 | 3.06 | 16.510 | 40 |

## The run that the report quotes

```
DAV:  16    -0.564084196352E+03    0.37360E-05   -0.28846E-04  7720   0.114E-01    0.854E-02
DAV:  17    -0.564084203640E+03   -0.72882E-05   -0.43949E-05  4928   0.228E-02    0.890E-02
DAV:  18    -0.564084162558E+03    0.41082E-04   -0.43181E-06  4536   0.295E-02    0.788E-02
DAV:  19    -0.564084135536E+03    0.27022E-04   -0.11783E-05  5032   0.497E-02    0.641E-02
DAV:  20    -0.564084085640E+03    0.49896E-04   -0.58201E-05  6592   0.114E-01    0.367E-02
DAV:  21    -0.564084073151E+03    0.12489E-04   -0.12378E-05  4768   0.284E-02    0.306E-02
DAV:  22    -0.564084073866E+03   -0.71475E-06   -0.52627E-06  4080   0.918E-03
   1 F= -.56408407E+03 E0= -.56408407E+03  d E =-.152064E-23
```

```
  FREE ENERGIE OF THE ION-ELECTRON SYSTEM (eV)
  ---------------------------------------------------
  free  energy   TOTEN  =      -564.08407387 eV

  energy  without entropy=     -564.08407387  energy(sigma->0) =     -564.08407387
 POSITION                                       TOTAL-FORCE (eV/Angst)
 -----------------------------------------------------------------------------------
      3.42942     -0.74229      2.39695         0.004090     -0.014794      0.015277
      0.05151      5.31056      5.97833         0.016827     -0.005397      0.007646
      0.92725     -0.30447      2.43777        -0.005501      0.004376     -0.009249
     -2.46974      5.73092      6.02747        -0.007772     -0.001387     -0.003459
     -2.20035      4.58224      2.42121         0.001608      0.000437      0.008686
     -1.48644      2.62420      5.94989        -0.001713     -0.008901      0.003966
      3.96090      5.09900      2.45019        -0.011080      0.001808     -0.002245
     -3.95831      3.06341      6.02065         0.011007     -0.004947     -0.009430
      4.90733      1.87405      2.39352         0.007686     -0.005846      0.012025
     -3.01573     -0.05715      5.89673         0.465379     -0.095049      0.159687
      2.44818      2.35614      2.47916        -0.003568      0.004088     -0.011589
      3.13229      0.40384      5.98653         0.346253     -0.024012     -0.133804
     -2.09407      4.83830      1.02392         0.007209     -0.015887      0.002616
      4.33761     -2.58595      7.32450        -0.002715     -0.007716     -0.004255
     -1.20861      5.58029      5.47825        -0.005050      0.010526     -0.007511
      0.42181      6.86533      3.10726        -0.023838     -0.002273     -0.007088
     -3.34673      7.66592      1.09262         0.000894      0.004374      0.013897
      3.05067      0.13980      7.39041         0.023754      0.011887     -0.105505
      0.55162     -1.85032      5.37101         0.024432      0.003820      0.006422
      2.17296     -0.61427      2.96031        -0.007096     -0.007086      0.003646
      0.83659      4.89247      1.07310        -0.013616      0.003624     -0.004603
      0.13355      0.10361      7.35475         0.023519      0.009196      0.005874
      1.05316      4.86427      5.18035        -0.003348     -0.005930     -0.001374
     -0.09935      0.12641      3.23125         0.008697     -0.001894     -0.008501
      5.00844      2.19691      1.04119         0.007307      0.015756     -0.009595
     -1.29813      2.79295      7.32687         0.000624      0.004805      0.001323
     -2.72369      2.92281      5.41508        -0.009169      0.008710     -0.006473
     -1.12873      4.12697      3.05451        -0.005705      0.000794     -0.006269
      3.75597      4.90905      1.09914         0.007697     -0.003884     -0.005660
      1.48362     -2.64289      7.39202        -0.005106     -0.013012      0.015414
     -5.04330      3.54766      5.42366         0.000245     -0.002906      0.009394
     -3.44132      4.78630      2.99649         0.005314     -0.002066      0.005629
     -0.53584      2.22433      1.03394        -0.015609      0.000342     -0.001041
     -1.43448     -2.45389      7.36692         0.010940     -0.001432      0.007332
     -0.48382      2.13794      5.17549         0.009352     -0.003647     -0.001364
      2.95138      5.61483      3.24013         0.009974     -0.006716     -0.006252
     -0.51774      7.59030      1.05212        -0.004268      0.016549     -0.013554
     -2.78087      0.06637      7.27417         0.027800     -0.015823      0.100966
      4.39455      0.25376      5.40309        -1.159077      0.214188     -0.010510
      6.00947      1.37566      3.01780         0.002935      0.013286     -0.022765
      2.26432      2.20586      1.09145         0.009116      0.003941      0.005935
     -4.03152      2.74193      7.40476        -0.013759     -0.014898      0.005324
      2.05827      0.83442      5.35373         0.148082     -0.047966      0.003624
      3.68211      2.01388      3.00476         0.000821     -0.003245      0.004504
      2.35490      7.51160      1.13993        -0.007159     -0.007371     -0.001649
      1.57317      2.77811      7.33418         0.008890     -0.012242     -0.000705
     -2.02514     -0.51997      5.06518         0.139205     -0.059867     -0.033368
      1.44983      2.84198      3.24909         0.004500     -0.000326      0.005665
      0.20957      3.66015      8.40374        -0.003266      0.001238     -0.000560
      0.76812      4.84904      3.13320         0.001095      0.003096      0.000824
      0.17788      0.11741      5.29274        -0.041245     -0.015201     -0.007540
     -1.30014      0.97545      8.39858        -0.012473     -0.004703     -0.008989
      6.53700      1.27742      0.18486         0.022225     -0.031373      0.019396
     -0.67748      2.18069      3.11542        -0.003504     -0.000737      0.000070
     -5.43900      5.49651      5.32664        -0.008998      0.016101     -0.005956
     -5.57291      3.72853      8.20278        -0.004075      0.007158     -0.013137
      1.66225      2.81016      5.33364        -0.008618      0.028354     -0.001652
     -0.55732      3.96299      0.19810         0.033771     -0.010724      0.017267
      1.51873      1.11522      8.14442        -0.030588      0.021319      0.002018
      0.04746     -1.61093      8.18791        -0.003399      0.000610     -0.006165
      0.75429      1.32867      0.00716        -0.001811      0.027013     -0.013978
      0.94930      6.62103      0.20916         0.011650      0.014045      0.007032
      6.35691     -0.52967      3.04335         0.020228      0.007819      0.034335
 -----------------------------------------------------------------------------------
    total drift:                                0.005231      0.000702     -0.004864
```

## Frequencies at the wave vectors that the supercell holds, in THz

Further known sources of error: the phonons' missing dipole–dipole term.
